# HSE06 under pressure for F1-1: Ca3Sc2Cr2S3F18

Its self-consistent runs, the preliminary ones and those for corrections included. Energies and band edges depend on the cutoff and k-points, and different programs and functionals share no zero. A gap that is reported also takes in k-points off these meshes
| Program | Functional | Cutoff (eV) | Cell | Å³/atom | k-points | Energy (eV) | Band edges on its mesh (eV) | Pressure (GPa) | Largest force (eV/Å) |
| --- | --- | --- | --- | --- | --- | --- | --- | --- | --- |
| Our DFT code | r2scan+rvv10 (spin) | 500 | Ca6Sc4Cr4S6F36 | 14.462 | 28 | −67669.73991 | 4.5047 7.0482 | 0.113 | 0.0020 |
| Our DFT code | r2scan+rvv10 (spin) | 500 | Ca6Sc4Cr4S6F36 | 14.608 | 28 | −67669.71765 | 4.3734 6.9190 | −0.535 | 0.0007 |
| Our DFT code | r2scan+rvv10 (spin) | 500 | Ca6Sc4Cr4S6F36 | 14.608 | 28 | −67669.72658 | 4.3730 6.9411 | −0.431 | 0.0019 |
| Our DFT code | r2scan+rvv10 (spin) | 500 | Ca6Sc4Cr4S6F36 | 14.608 | 28 | −67669.72234 | 4.3786 6.9275 | −0.473 | 0.0021 |
| Our DFT code | r2scan+rvv10 (spin) | 500 | Ca6Sc4Cr4S6F36 | 14.462 | 28 | −67669.72471 | 4.5206 7.0347 | 0.092 | 0.0015 |
| Our DFT code | r2scan+rvv10 (spin) | 500 | Ca6Sc4Cr4S6F36 | 14.462 | 28 | −67669.72798 | 4.5138 7.0522 | 0.126 | 0.0004 |
| Our DFT code | r2scan+rvv10 (spin) | 500 | Ca6Sc4Cr4S6F36 | 14.462 | 28 | −67669.72770 | 4.5161 7.0462 | 0.130 | 0.0017 |
| Our DFT code | r2scan+rvv10 (spin) | 500 | Ca6Sc4Cr4S6F36 | 14.176 | 28 | −67669.66783 | 4.7723 7.2833 | 1.341 | 0.0015 |
| Our DFT code | r2scan+rvv10 (spin) | 500 | Ca6Sc4Cr4S6F36 | 14.754 | 28 | −67669.69276 | 4.2477 6.8172 | −1.020 | 0.0017 |
| Our DFT code | hse06 (spin) | 500 | Ca6Sc4Cr4S6F36 | 14.462 | 6 | −67546.40618 | 4.1089 7.7201 |  |  |
| Our DFT code | r2scan+rvv10 (spin) | 500 | Ca6Sc4Cr4S6F36 | 14.176 | 28 | −67669.66783 | 4.7723 7.2831 |  |  |
| Our DFT code | r2scan+rvv10 (spin) | 500 | Ca6Sc4Cr4S6F36 | 14.462 | 28 | −67669.73991 | 4.5048 7.0482 |  |  |
| Our DFT code | r2scan+rvv10 (spin) | 500 | Ca6Sc4Cr4S6F36 | 14.754 | 28 | −67669.69276 | 4.2477 6.8173 |  |  |
| Our DFT code | hse06 (spin) | 500 | Ca6Sc4Cr4S6F36 | 14.176 | 6 | −67546.13689 | 4.3730 7.9889 |  |  |
| Our DFT code | hse06 (spin) | 500 | Ca6Sc4Cr4S6F36 | 14.462 | 6 | −67546.40914 | 4.1048 7.7484 |  |  |
| Our DFT code | hse06 (spin) | 500 | Ca6Sc4Cr4S6F36 | 14.754 | 6 | −67546.56079 | 3.8477 7.5121 |  |  |
